# Searches of neighbouring compositions: Se4Si3Cl4

DFT here is VASP in r²SCAN+rVV10. “The potential” is a learned interatomic potential.

Si2Se3Cl4, as DFT relaxed it:
P1; a 6.413, b 6.525, c 12.615, α 91.3, β 103.6, γ 94.0
Si 0.249 0.220 0.626
Si 0.748 0.763 0.400
Si 0.054 0.169 0.040
Si 0.953 0.664 0.042
Se 0.924 0.390 0.148
Se 0.062 0.566 0.888
Se 0.185 0.912 0.149
Se 0.801 0.044 0.887
Se 0.318 0.342 0.977
Se 0.629 0.798 0.981
Cl 0.308 0.202 0.475
Cl 0.676 0.775 0.548
Cl 0.278 0.944 0.695
Cl 0.726 0.042 0.334
Cl 0.946 0.301 0.615
Cl 0.050 0.677 0.416
Cl 0.463 0.433 0.718
Cl 0.536 0.556 0.301
Se has 1 or 2 Si at 2.27–2.30 Å; Si–Cl contacts of 2.02–2.03 Å.

The relaxation of Si2Se3Cl4 on the coarser k-mesh, printed by the script:
step   energy/eV  volume/Å³  force/(eV/Å)  pressure/GPa  cycles
   1  -183.08485    508.763        0.1815         0.675      10
   2  -183.08254    519.002        0.1761         0.486      10
   3  -183.09852     511.13          0.02         0.044      10
   4  -183.09879    511.285        0.0077         0.039      11

VASP's OSZICAR for Si2Se3Cl4, on the final 4×4×2 k-mesh:
       N       E                     dE             d eps       ncg     rms          rms(c)
DAV:   1    -0.183131771207E+03   -0.18313E+03   -0.27405E+00  3246   0.737E+00    0.403E+00
DAV:   2    -0.183098573371E+03    0.33198E-01   -0.12201E-01  3368   0.125E+00    0.275E+00
DAV:   3    -0.183099370540E+03   -0.79717E-03   -0.62203E-02  3524   0.766E-01    0.262E-01
DAV:   4    -0.183097406491E+03    0.19640E-02   -0.10117E-02  3368   0.332E-01    0.130E-01
DAV:   5    -0.183097329590E+03    0.76901E-04   -0.12359E-03  3896   0.966E-02    0.736E-02
DAV:   6    -0.183097273875E+03    0.55715E-04   -0.10218E-04  4000   0.398E-02    0.328E-02
DAV:   7    -0.183097236123E+03    0.37752E-04   -0.42688E-05  3992   0.320E-02    0.945E-03
DAV:   8    -0.183097229406E+03    0.67175E-05   -0.34508E-05  3232   0.224E-02    0.648E-03
DAV:   9    -0.183097225414E+03    0.39911E-05   -0.68931E-06  2712   0.150E-02
   1 F= -.18309723E+03 E0= -.18309723E+03  d E =-.846785E-16

SiSe2Cl4, as DFT relaxed it:
P1; a 6.171, b 10.092, c 10.419, α 78.2, β 81.1, γ 87.8
Si 0.719 0.982 0.597
Si 0.746 0.501 0.930
Si 0.229 0.451 0.481
Se 0.434 0.797 0.203
Se 0.971 0.890 0.999
Se 0.312 0.150 0.074
Se 0.968 0.117 0.011
Se 0.306 0.996 0.273
Se 0.811 0.786 0.212
Cl 0.148 0.287 0.626
Cl 0.540 0.039 0.757
Cl 0.584 0.680 0.901
Cl 0.555 0.483 0.462
Cl 0.023 0.926 0.638
Cl 0.073 0.532 0.884
Cl 0.149 0.418 0.309
Cl 0.743 0.138 0.439
Cl 0.680 0.409 0.123
Cl 0.062 0.615 0.529
Cl 0.574 0.823 0.554
Cl 0.645 0.385 0.814
Apart from its bonds to other Se, Se has 6 to 8 Si/Cl at 3.56–4.58 Å, which are unbonded contacts; Si–Cl contacts of 2.02–2.03 Å.

The relaxation of SiSe2Cl4 on the coarser k-mesh, printed by the script:
step   energy/eV  volume/Å³  force/(eV/Å)  pressure/GPa  cycles
   1  -201.57381    624.171         0.186         0.591       7
   2  -201.57357    636.738        0.1796         0.422      11
   3  -201.59281    626.574        0.1468        -0.001      10
   4  -201.59544    629.876        0.0674        -0.055      10
   5  -201.59934    627.586        0.0246         0.053       9

VASP's OSZICAR for SiSe2Cl4, on the final 4×3×3 k-mesh:
       N       E                     dE             d eps       ncg     rms          rms(c)
DAV:   1    -0.201611262824E+03   -0.20161E+03   -0.31672E+00  3572   0.760E+00    0.424E+00
DAV:   2    -0.201597111524E+03    0.14151E-01   -0.96912E-02  3984   0.993E-01    0.280E+00
DAV:   3    -0.201596856314E+03    0.25521E-03   -0.39521E-02  4096   0.595E-01    0.152E-01
DAV:   4    -0.201596503186E+03    0.35313E-03   -0.38868E-03  4104   0.202E-01    0.115E-01
DAV:   5    -0.201596463270E+03    0.39916E-04   -0.45806E-04  4232   0.624E-02    0.644E-02
DAV:   6    -0.201596474338E+03   -0.11068E-04   -0.81867E-05  4240   0.296E-02    0.227E-02
DAV:   7    -0.201596473863E+03    0.47490E-06   -0.13807E-05  3008   0.155E-02
   1 F= -.20159647E+03 E0= -.20159647E+03  d E =-.402404E-19

SiCl4, as DFT relaxed it:
C2/c; a 11.208, b 5.286, c 10.397, α 90.0, β 117.5, γ 90.0
Si 4e 0.000 0.725 0.750
Cl 8f 0.882 0.944 0.803
Cl 8f 0.883 0.495 0.079
Si–Cl contacts of 2.02 Å.

The relaxation of SiCl4 on the coarser k-mesh, printed by the script:
step  energy/eV  volume/Å³  force/(eV/Å)  pressure/GPa  cycles
   1  -77.90845    344.427        0.0188        -0.556       8
   2  -77.93537    337.584        0.0195        -0.538       9
   3  -78.00102    321.199        0.0409        -0.461      10
   4  -78.05795    306.302         0.069        -0.318      10
   5  -78.10688    290.799        0.0832        -0.097       9
   6  -78.13405    273.101        0.0755         0.259      10
   7  -78.13461    273.053        0.0203         0.096      10
   8  -78.13467    273.416        0.0261        -0.012      11
   9  -78.13489    273.156        0.0028         0.074      10

VASP's OSZICAR for SiCl4, on the final 5×4×3 k-mesh:
       N       E                     dE             d eps       ncg     rms          rms(c)
DAV:   1    -0.781464091755E+02   -0.78146E+02   -0.17178E+00  2998   0.783E+00    0.345E+00
DAV:   2    -0.781355099710E+02    0.10899E-01   -0.47007E-02  3380   0.992E-01    0.231E+00
DAV:   3    -0.781351777971E+02    0.33217E-03   -0.21676E-02  3379   0.593E-01    0.137E-01
DAV:   4    -0.781348875611E+02    0.29024E-03   -0.15338E-03  3524   0.198E-01    0.881E-02
DAV:   5    -0.781348878628E+02   -0.30170E-06   -0.23093E-04  3613   0.619E-02    0.528E-02
DAV:   6    -0.781348988341E+02   -0.10971E-04   -0.33371E-05  3588   0.266E-02    0.185E-02
DAV:   7    -0.781349004074E+02   -0.15734E-05   -0.46326E-06  2621   0.125E-02
   1 F= -.78134900E+02 E0= -.78134900E+02  d E =-.164336E-15

Se, as DFT relaxed it:
P3221; a 4.321, b 4.321, c 5.025, α 90.0, β 90.0, γ 120.0
Se 3b 0.227 0.000 0.167
Se has 2 neighbours at 2.39 Å.

The relaxation of Se on the coarser k-mesh, printed by the script:
step  energy/eV  volume/Å³  force/(eV/Å)  pressure/GPa  cycles
   1  -42.43173     93.942        0.1435        -0.918       8
   2  -42.44611     92.073        0.1413        -0.785      10
   3  -42.48799      84.55        0.1591        -0.016      11
   4  -42.49432     79.294        0.0917         0.729      10
   5   -42.4967     81.234        0.0034         0.011      10

VASP's OSZICAR for Se, on the final 9×9×7 k-mesh:
       N       E                     dE             d eps       ncg     rms          rms(c)
DAV:   1    -0.424946337211E+02   -0.42495E+02   -0.27271E-01  3408   0.328E+00    0.180E-01
DAV:   2    -0.424967003052E+02   -0.20666E-02   -0.12193E-02  4392   0.531E-01    0.134E-01
DAV:   3    -0.424969755002E+02   -0.27519E-03   -0.60972E-04  3792   0.162E-01    0.247E-02
DAV:   4    -0.424969859573E+02   -0.10457E-04   -0.82491E-05  4392   0.472E-02    0.141E-02
DAV:   5    -0.424969899570E+02   -0.39997E-05   -0.12742E-05  3912   0.255E-02    0.354E-03
DAV:   6    -0.424969902250E+02   -0.26799E-06   -0.15070E-06  3768   0.547E-03
   1 F= -.42496990E+02 E0= -.42496990E+02  d E =-.401411E-13

The lowest of them:
P1; a 6.372, b 9.215, c 9.729, α 74.8, β 80.1, γ 86.7
Si 0.056 0.925 0.544
Si 0.598 0.487 0.338
Si 0.141 0.518 0.146
Si 0.802 0.835 0.132
Si 0.510 0.385 0.733
Se 0.149 0.770 0.124
Se 0.048 0.477 0.941
Se 0.582 0.733 0.338
Se 0.379 0.360 0.539
Se 0.481 0.425 0.153
Se 0.268 0.267 0.925
Se 0.929 0.383 0.348
Cl 0.555 0.601 0.730
Cl 0.791 0.058 0.127
Cl 0.175 0.957 0.713
Cl 0.070 0.705 0.550
Cl 0.750 0.995 0.553
Cl 0.694 0.810 0.955
Cl 0.790 0.270 0.751
Cl 0.232 0.042 0.360
Se has 1 or 2 Si at 2.25–2.30 Å; Si–Cl contacts of 2.01–2.04 Å.

The lowest states of the two searches for Si4Se5Cl4, in the potential:
group  atoms  Å³/atom  meV/atom
Cm        13    26.62       0.0
Cm        13    26.77       0.8
Pm        13    26.68       0.8
P1        26    26.88       1.5
P1        26    26.86       1.7
P1        26    26.86       1.7
Cm        13    26.79       1.9
P1        52    27.05       3.0
P1        26    27.08       3.1
P1        52    27.31       4.0
P1        13    28.00       4.5
P1        26    27.41       4.9

The lowest of them:
Cm; a 13.587, b 3.508, c 15.487, α 90.0, β 110.3, γ 90.0
Si 2a 0.136 0.000 0.582
Si 2a 0.033 0.000 0.427
Si 2a 0.671 0.000 0.117
Si 2a 0.963 0.500 0.899
Se 2a 0.994 0.500 0.053
Se 2a 0.068 0.500 0.348
Se 2a 0.728 0.500 0.216
Se 2a 0.090 0.500 0.654
Se 2a 0.027 0.000 0.842
Cl 2a 0.303 0.000 0.849
Cl 2a 0.743 0.000 0.022
Cl 2a 0.290 0.000 0.595
Cl 2a 0.881 0.000 0.424
Se has 2 Si at 2.26–2.28 Å; Si–Si contacts of 2.32 Å; Si–Cl contacts of 2.03–2.04 Å.

The lowest states of the two searches for Si2Se3Cl4, in the potential:
group  atoms  Å³/atom  meV/atom
P1        18    28.27       0.0
P1        18    29.23       0.4
P1        18    29.27       1.0
P1        18    29.36       1.7
P1        18    29.34       1.9
P1        18    29.37       2.5
P1        18    28.80       2.8
P1        18    28.79       2.8
P1        18    28.66       3.1
P1        18    29.58       8.8
P-1       18    27.76      11.4
P1        18    28.15      14.6

The lowest of them:
P1; a 6.411, b 6.495, c 12.600, α 91.2, β 103.5, γ 93.7
Si 0.250 0.219 0.627
Si 0.746 0.764 0.399
Si 0.053 0.168 0.039
Si 0.954 0.663 0.041
Se 0.923 0.390 0.147
Se 0.064 0.565 0.889
Se 0.184 0.910 0.148
Se 0.802 0.045 0.887
Se 0.319 0.341 0.979
Se 0.632 0.800 0.981
Cl 0.306 0.201 0.476
Cl 0.677 0.777 0.547
Cl 0.279 0.943 0.696
Cl 0.723 0.043 0.333
Cl 0.949 0.303 0.618
Cl 0.047 0.677 0.414
Cl 0.464 0.431 0.718
Cl 0.535 0.557 0.302
Se has 1 or 2 Si at 2.26–2.29 Å; Si–Cl contacts of 2.01–2.02 Å.

The lowest states of the two searches for Si5Se6Cl4, in the potential:
group  atoms  Å³/atom  meV/atom
P1        15    29.19       0.0
P1        30    29.75       3.5
P1        15    30.50       4.2
P1        15    28.70       4.5
P1        30    30.03       5.0
P1        15    31.15       7.1
Fdd2      30    28.53      26.8
P1        30    28.58      28.5
C2        30    28.44      37.4
P1        30    29.61      38.8
P1        60    30.57      42.3
Pc        30    28.46      42.4

The lowest of them:
P1; a 7.163, b 7.309, c 9.461, α 107.6, β 99.1, γ 105.9
Si 0.096 0.750 0.276
Si 0.390 0.720 0.208
Si 0.631 0.453 0.018
Si 0.724 0.783 0.012
Si 0.536 0.436 0.665
Se 0.017 0.987 0.192
Se 0.609 0.229 0.784
Se 0.471 0.907 0.058
Se 0.868 0.429 0.195
Se 0.763 0.758 0.774
Se 0.327 0.384 0.073
Cl 0.251 0.438 0.655
Cl 0.622 0.822 0.403
Cl 0.161 0.860 0.510
Cl 0.556 0.318 0.446
Se has 2 Si at 2.26–2.28 Å; Si–Cl contacts of 2.03–2.06 Å; Si–Si contacts of 2.34–2.35 Å.

The lowest states of the two searches for SiSe2Cl4, in the potential:
group  atoms  Å³/atom  meV/atom
P1        21    29.72       0.0
P1        21    30.03       0.3
P1        21    30.20       1.8
P1        63    30.51       2.3
P1        21    29.95       2.4
P1        28    29.42       2.8
P1        28    29.54       2.8
P1        42    30.36       3.0
P1        28    29.47       3.2
P1        28    29.96       3.6
P1        28    29.35       4.1
P1        28    29.71       4.1

The lowest of them:
P1; a 6.095, b 10.123, c 10.454, α 78.4, β 81.0, γ 87.7
Si 0.722 0.983 0.595
Si 0.741 0.503 0.930
Si 0.229 0.450 0.481
Se 0.434 0.794 0.206
Se 0.961 0.896 0.996
Se 0.319 0.143 0.073
Se 0.962 0.118 0.024
Se 0.317 0.994 0.274
Se 0.816 0.783 0.207
Cl 0.148 0.290 0.627
Cl 0.538 0.038 0.753
Cl 0.575 0.680 0.902
Cl 0.558 0.481 0.461
Cl 0.028 0.928 0.638
Cl 0.070 0.536 0.882
Cl 0.147 0.416 0.312
Cl 0.747 0.137 0.439
Cl 0.678 0.413 0.121
Cl 0.063 0.615 0.528
Cl 0.579 0.824 0.552
Cl 0.640 0.386 0.816
Apart from its bonds to other Se, Se has 5 to 7 Si/Cl at 3.56–4.53 Å, which are unbonded contacts; Si–Cl contacts of 2.01–2.02 Å.

The lowest states of the two searches for Si6Se7Cl4, in the potential:
group  atoms  Å³/atom  meV/atom
P1        17    27.14       0.0
P1        17    28.92       4.2
P1        17    27.13      13.2
P1        17    27.45      13.3
P1        17    27.17      13.7
P1        17    27.22      14.6
P1        34    27.86      20.0
Pc        34    27.61      23.2
P1        34    28.18      24.2
P1        34    29.38      30.1
P1        34    27.54      31.0
P1        34    27.38      32.8

The lowest of them:
P1; a 6.925, b 7.041, c 10.517, α 86.6, β 84.1, γ 64.8
Si 0.668 0.024 0.730
Si 0.739 0.044 0.395
Si 0.690 0.322 0.644
Si 0.747 0.714 0.164
Si 0.630 0.289 0.102
Si 0.690 0.973 0.001
Se 0.451 0.269 0.293
Se 0.918 0.370 0.105
Se 0.605 0.890 0.555
Se 0.402 0.055 0.884
Se 0.922 0.214 0.466
Se 0.963 0.854 0.842
Se 0.985 0.784 0.267
Cl 0.477 0.758 0.280
Cl 0.388 0.534 0.608
Cl 0.399 0.531 0.008
Cl 0.825 0.446 0.758
Se has 2 Si at 2.27–2.30 Å; Si–Si contacts of 2.30–2.38 Å; Si–Cl contacts of 2.03–2.06 Å.
